# A comparison of methods: ZnCr2CuI2Br8

The nominal charges in ZnCr2CuI2Br8 are Zn +2, Cr +3, Cu +2, I -1 and Br -1.

VASP's OUTCAR for polymorph F1, relaxed in r2SCAN+D3(BJ)
  FREE ENERGIE OF THE ION-ELECTRON SYSTEM (eV)
  ---------------------------------------------------
  free  energy   TOTEN  =      -222.10103396 eV
  energy  without entropy=     -222.10103396  energy(sigma->0) =     -222.10103396
 Edisp (eV)   -1.90734
  in kB      -2.40569    -2.40398    -2.34864    -0.01797     0.00269     0.04837
  external pressure =       -2.39 kB  Pullay stress =        0.00 kB
 VOLUME and BASIS-vectors are now :
 -----------------------------------------------------------------------------
  energy-cutoff  :      600.00
  volume of cell :      395.64
      direct lattice vectors                 reciprocal lattice vectors
     6.572070169 -0.009433955  0.009801550     0.152162216 -0.038353659 -0.039033026
     1.799720770  7.137471038  0.002597091     0.000237066  0.140054660 -0.024153848
     2.529404243  1.450447414  8.435159237    -0.000176884  0.000001445  0.118604200
  length of vectors
     6.572084249  7.360875927  8.924886268     0.161703185  0.142122385  0.118604332

VASP's OUTCAR for polymorph F1, relaxed in r2SCAN+D4
  FREE ENERGIE OF THE ION-ELECTRON SYSTEM (eV)
  ---------------------------------------------------
  free  energy   TOTEN  =      -221.71647285 eV
  energy  without entropy=     -221.71647285  energy(sigma->0) =     -221.71647285
  Edisp (eV):   -1.49790
  in kB      -2.44978    -2.42180    -2.38004    -0.01180    -0.01102     0.10169
  external pressure =       -2.42 kB  Pullay stress =        0.00 kB
 VOLUME and BASIS-vectors are now :
 -----------------------------------------------------------------------------
  energy-cutoff  :      600.00
  volume of cell :      401.39
      direct lattice vectors                 reciprocal lattice vectors
     6.605043889 -0.030125525  0.026338091     0.151383555 -0.037757400 -0.039201337
     1.786315753  7.157946860  0.003912199     0.000731937  0.139535297 -0.023954006
     2.558642026  1.444030128  8.489850722    -0.000469975  0.000052836  0.117920354
  length of vectors
     6.605165101  7.377475349  8.983843126     0.160870591  0.141578350  0.117921302

VASP's OUTCAR for polymorph F1, relaxed in r2SCAN+rVV10
  FREE ENERGIE OF THE ION-ELECTRON SYSTEM (eV)
  ---------------------------------------------------
  free  energy   TOTEN  =      -216.59963253 eV
  energy  without entropy=     -216.59867154  energy(sigma->0) =     -216.59915204
  in kB      -2.22699    -2.17019    -2.24095     0.01345    -0.00657     0.02535
  external pressure =       -2.21 kB  Pullay stress =        0.00 kB
 VOLUME and BASIS-vectors are now :
 -----------------------------------------------------------------------------
  energy-cutoff  :      600.00
  volume of cell :      394.08
      direct lattice vectors                 reciprocal lattice vectors
     6.566459160 -0.007063962 -0.018455273     0.152136918 -0.038804344 -0.039285620
     1.816080085  7.134030861 -0.013708775     0.000082182  0.140105428 -0.024386126
     2.541993967  1.460784357  8.401200076     0.000334340  0.000143376  0.118904521
  length of vectors
     6.566488894  7.361571240  8.898077713     0.161848012  0.142211887  0.118905077

VASP's OUTCAR for polymorph S75, relaxed in r2SCAN+D3(BJ)
  FREE ENERGIE OF THE ION-ELECTRON SYSTEM (eV)
  ---------------------------------------------------
  free  energy   TOTEN  =      -222.03117797 eV
  energy  without entropy=     -222.03117797  energy(sigma->0) =     -222.03117797
 Edisp (eV)   -1.96789
  in kB      -2.36992    -2.43951    -2.52289    -0.06356     0.07533     0.08292
  external pressure =       -2.44 kB  Pullay stress =        0.00 kB
 VOLUME and BASIS-vectors are now :
 -----------------------------------------------------------------------------
  energy-cutoff  :      600.00
  volume of cell :      383.49
      direct lattice vectors                 reciprocal lattice vectors
     6.678001740  0.001056165 -0.001301518     0.149757097  0.001560089  0.061313346
    -0.072450500  7.218008991 -0.006699386    -0.000012850  0.138585418  0.046530273
    -3.230687149 -2.672517753  7.958914715     0.000024479  0.000116909  0.125694465
  length of vectors
     6.678001951  7.218375700  8.995777567     0.161829998  0.146188182  0.125694521

VASP's OUTCAR for polymorph S75, relaxed in r2SCAN+D4
  FREE ENERGIE OF THE ION-ELECTRON SYSTEM (eV)
  ---------------------------------------------------
  free  energy   TOTEN  =      -221.62942526 eV
  energy  without entropy=     -221.62942526  energy(sigma->0) =     -221.62942526
  Edisp (eV):   -1.54344
  in kB      -2.30662    -2.39255    -2.41835    -0.06838     0.05808     0.06896
  external pressure =       -2.37 kB  Pullay stress =        0.00 kB
 VOLUME and BASIS-vectors are now :
 -----------------------------------------------------------------------------
  energy-cutoff  :      600.00
  volume of cell :      388.56
      direct lattice vectors                 reciprocal lattice vectors
     6.698809187  0.000617157 -0.002615695     0.149303972  0.001748696  0.061130218
    -0.073154563  7.264936244 -0.029149268     0.000005572  0.137835256  0.046791431
    -3.242137595 -2.714374396  7.996219444     0.000048860  0.000503034  0.125249668
  length of vectors
     6.698809726  7.265363026  9.045375059     0.161343229  0.145560969  0.125250688

VASP's OUTCAR for polymorph S75, relaxed in r2SCAN+rVV10
  FREE ENERGIE OF THE ION-ELECTRON SYSTEM (eV)
  ---------------------------------------------------
  free  energy   TOTEN  =      -216.54573473 eV
  energy  without entropy=     -216.54573473  energy(sigma->0) =     -216.54573473
  in kB      -2.51582    -2.54424    -2.63720    -0.03995     0.07538     0.06535
  external pressure =       -2.57 kB  Pullay stress =        0.00 kB
 VOLUME and BASIS-vectors are now :
 -----------------------------------------------------------------------------
  energy-cutoff  :      600.00
  volume of cell :      383.09
      direct lattice vectors                 reciprocal lattice vectors
     6.674526356  0.011879010 -0.008526746     0.149897554  0.002181824  0.061112961
    -0.086458858  7.217851169 -0.045622250    -0.000188897  0.138831022  0.045547725
    -3.212201820 -2.619960883  7.972408556     0.000159239  0.000796797  0.125758618
  length of vectors
     6.674542374  7.218513145  8.985640419     0.161891418  0.146111888  0.125761243

VASP's OUTCAR for polymorph S81, relaxed in r2SCAN+D3(BJ)
  FREE ENERGIE OF THE ION-ELECTRON SYSTEM (eV)
  ---------------------------------------------------
  free  energy   TOTEN  =      -444.06793963 eV
  energy  without entropy=     -444.06793963  energy(sigma->0) =     -444.06793963
 Edisp (eV)   -3.93523
  in kB      -2.48846    -2.59733    -2.31786    -0.03030    -0.08398     0.08267
  external pressure =       -2.47 kB  Pullay stress =        0.00 kB
 VOLUME and BASIS-vectors are now :
 -----------------------------------------------------------------------------
  energy-cutoff  :      600.00
  volume of cell :      766.78
      direct lattice vectors                 reciprocal lattice vectors
     6.684522305  0.000497872 -0.007324060     0.149602421 -0.054355904 -0.000865714
     3.328393794  9.160643314  0.000838564    -0.000025554  0.109173379 -0.015901417
     0.735226945  1.824104642 12.522460983     0.000087500 -0.000039102  0.079857066
  length of vectors
     6.684526336  9.746568211 12.675959351     0.159173484  0.110325348  0.079857124

VASP's OUTCAR for polymorph S81, relaxed in r2SCAN+D4
  FREE ENERGIE OF THE ION-ELECTRON SYSTEM (eV)
  ---------------------------------------------------
  free  energy   TOTEN  =      -443.26504786 eV
  energy  without entropy=     -443.26504786  energy(sigma->0) =     -443.26504786
  Edisp (eV):   -3.08445
  in kB      -2.49638    -2.60589    -2.29857    -0.03183    -0.05924     0.05218
  external pressure =       -2.47 kB  Pullay stress =        0.00 kB
 VOLUME and BASIS-vectors are now :
 -----------------------------------------------------------------------------
  energy-cutoff  :      600.00
  volume of cell :      777.39
      direct lattice vectors                 reciprocal lattice vectors
     6.707090226  0.001342968 -0.006500666     0.149105967 -0.054282288 -0.000880741
     3.340787915  9.176674106  0.000615945    -0.000037094  0.108986504 -0.015756600
     0.739527990  1.826433204 12.631477491     0.000076738 -0.000033250  0.079167618
  length of vectors
     6.707093511  9.765869747 12.784247475     0.158681858  0.110119616  0.079167662

VASP's OUTCAR for polymorph S81, relaxed in r2SCAN+rVV10
  FREE ENERGIE OF THE ION-ELECTRON SYSTEM (eV)
  ---------------------------------------------------
  free  energy   TOTEN  =      -433.09797583 eV
  energy  without entropy=     -433.09797583  energy(sigma->0) =     -433.09797583
  in kB      -2.82476    -2.57621    -2.65250    -0.06130    -0.08505     0.26132
  external pressure =       -2.68 kB  Pullay stress =        0.00 kB
 VOLUME and BASIS-vectors are now :
 -----------------------------------------------------------------------------
  energy-cutoff  :      600.00
  volume of cell :      766.24
      direct lattice vectors                 reciprocal lattice vectors
     6.680150950  0.000367068 -0.003551468     0.149699604 -0.054317692 -0.001122387
     3.325030363  9.163871325 -0.004109015    -0.000014440  0.109122304 -0.015882410
     0.754878781  1.821816334 12.516355971     0.000042472  0.000020412  0.079889926
  length of vectors
     6.680151904  9.748455337 12.670754655     0.159253392  0.110272065  0.079889940

VASP's OUTCAR for polymorph S220, relaxed in r2SCAN+D3(BJ)
  FREE ENERGIE OF THE ION-ELECTRON SYSTEM (eV)
  ---------------------------------------------------
  free  energy   TOTEN  =      -222.01706503 eV
  energy  without entropy=     -222.01132491  energy(sigma->0) =     -222.01419497
 Edisp (eV)   -1.98405
  in kB      -3.20550    -2.17406    -4.06058    -0.00000    -0.00000    -0.84777
  external pressure =       -3.15 kB  Pullay stress =        0.00 kB
 VOLUME and BASIS-vectors are now :
 -----------------------------------------------------------------------------
  energy-cutoff  :      600.00
  volume of cell :      380.14
      direct lattice vectors                 reciprocal lattice vectors
     6.667776861  0.000000000 -0.007998248     0.150052554  0.054426240  0.064632193
    -2.674434738  0.000000000  6.209069236     0.000193291 -0.000000000  0.161137991
     3.333888430 -9.186745226 -0.003999124     0.000000000 -0.108852480  0.000000000
  length of vectors
     6.667781658  6.760557813  9.772978866     0.172207157  0.161138107  0.108852480

VASP's OUTCAR for polymorph S220, relaxed in r2SCAN+D4
  FREE ENERGIE OF THE ION-ELECTRON SYSTEM (eV)
  ---------------------------------------------------
  free  energy   TOTEN  =      -221.60652948 eV
  energy  without entropy=     -221.59914979  energy(sigma->0) =     -221.60283964
  Edisp (eV):   -1.55462
  in kB      -3.43104    -2.36555    -4.39466    -0.00000    -0.00000    -0.90512
  external pressure =       -3.40 kB  Pullay stress =        0.00 kB
 VOLUME and BASIS-vectors are now :
 -----------------------------------------------------------------------------
  energy-cutoff  :      600.00
  volume of cell :      385.17
      direct lattice vectors                 reciprocal lattice vectors
     6.689533630  0.000000000 -0.007799698     0.149561982  0.054339686  0.064093101
    -2.682952211  0.000000000  6.260699564     0.000186327 -0.000000000  0.159806408
     3.344766815 -9.201378181 -0.003899849     0.000000000 -0.108679372  0.000000000
  length of vectors
     6.689538177  6.811357544  9.790446399     0.171550323  0.159806516  0.108679372

VASP's OUTCAR for polymorph S220, relaxed in r2SCAN+rVV10
  FREE ENERGIE OF THE ION-ELECTRON SYSTEM (eV)
  ---------------------------------------------------
  free  energy   TOTEN  =      -216.53237883 eV
  energy  without entropy=     -216.52649820  energy(sigma->0) =     -216.52943851
  in kB      -3.25974    -4.05504    -2.26386     0.92340    -0.00451     0.00318
  external pressure =       -3.19 kB  Pullay stress =        0.00 kB
 VOLUME and BASIS-vectors are now :
 -----------------------------------------------------------------------------
  energy-cutoff  :      600.00
  volume of cell :      380.20
      direct lattice vectors                 reciprocal lattice vectors
     6.665511183  0.071034440  0.001165699     0.150704948 -0.062815675 -0.054424649
     2.599954349  6.233551593  0.004799972    -0.001717278  0.161138344  0.000138465
     3.331000668  0.027600487  9.191874466    -0.000018215 -0.000076180  0.108798568
  length of vectors
     6.665889782  6.754032212  9.776854476     0.172104134  0.161147554  0.108798596

VASP's OUTCAR for polymorph S400, relaxed in r2SCAN+D3(BJ)
  FREE ENERGIE OF THE ION-ELECTRON SYSTEM (eV)
  ---------------------------------------------------
  free  energy   TOTEN  =      -222.06070455 eV
  energy  without entropy=     -222.06070455  energy(sigma->0) =     -222.06070455
 Edisp (eV)   -1.93507
  in kB      -2.37228    -2.47812    -2.38797    -0.00302    -0.00379     0.05253
  external pressure =       -2.41 kB  Pullay stress =        0.00 kB
 VOLUME and BASIS-vectors are now :
 -----------------------------------------------------------------------------
  energy-cutoff  :      600.00
  volume of cell :      391.15
      direct lattice vectors                 reciprocal lattice vectors
     6.598928744 -0.000643052  0.005410302     0.151569516 -0.052849324 -0.042589634
     2.453766128  7.037473785 -0.000225084     0.000030316  0.142085231 -0.020088104
     2.782268863  1.190454650  8.424407198    -0.000097340  0.000037737  0.118729529
  length of vectors
     6.598930994  7.452986350  8.951471328     0.166073015  0.143498243  0.118729575

VASP's OUTCAR for polymorph S400, relaxed in r2SCAN+D4
  FREE ENERGIE OF THE ION-ELECTRON SYSTEM (eV)
  ---------------------------------------------------
  free  energy   TOTEN  =      -221.66799999 eV
  energy  without entropy=     -221.66799999  energy(sigma->0) =     -221.66799999
  Edisp (eV):   -1.52277
  in kB      -2.39100    -2.48129    -2.42336     0.00253     0.00418     0.07246
  external pressure =       -2.43 kB  Pullay stress =        0.00 kB
 VOLUME and BASIS-vectors are now :
 -----------------------------------------------------------------------------
  energy-cutoff  :      600.00
  volume of cell :      395.64
      direct lattice vectors                 reciprocal lattice vectors
     6.625272390  0.003324108  0.017614106     0.151077172 -0.052865347 -0.042675144
     2.467797713  7.053126274 -0.000892093    -0.000018297  0.141784988 -0.019875349
     2.809620018  1.188309062  8.474466453    -0.000314015  0.000124806  0.118088137
  length of vectors
     6.625296639  7.472390286  9.006809909     0.165650912  0.143171270  0.118088620

VASP's OUTCAR for polymorph S400, relaxed in r2SCAN+rVV10
  FREE ENERGIE OF THE ION-ELECTRON SYSTEM (eV)
  ---------------------------------------------------
  free  energy   TOTEN  =      -216.55178889 eV
  energy  without entropy=     -216.55178889  energy(sigma->0) =     -216.55178889
  in kB      -2.35811    -2.34637    -2.38074    -0.00976    -0.01916    -0.01645
  external pressure =       -2.36 kB  Pullay stress =        0.00 kB
 VOLUME and BASIS-vectors are now :
 -----------------------------------------------------------------------------
  energy-cutoff  :      600.00
  volume of cell :      390.61
      direct lattice vectors                 reciprocal lattice vectors
     6.597952284  0.008144376 -0.002754759     0.151609480 -0.052701415 -0.042509474
     2.445394871  7.043340548 -0.010561554    -0.000183796  0.142011370 -0.020358286
     2.777102443  1.208658969  8.406056028     0.000049453  0.000161155  0.118922343
  length of vectors
     6.597957885  7.455783909  8.935039587     0.166041950  0.143463315  0.118922463

VASP's OUTCAR for CrBr3, relaxed in r2SCAN+D3(BJ)
  FREE ENERGIE OF THE ION-ELECTRON SYSTEM (eV)
  ---------------------------------------------------
  free  energy   TOTEN  =      -123.05808490 eV
  energy  without entropy=     -123.05808490  energy(sigma->0) =     -123.05808490
 Edisp (eV)   -1.11553
  in kB      -3.20274    -3.20274    -3.22568    -0.00001     0.00000    -0.00000
  external pressure =       -3.21 kB  Pullay stress =        0.00 kB
 VOLUME and BASIS-vectors are now :
 -----------------------------------------------------------------------------
  energy-cutoff  :      600.00
  volume of cell :      212.14
      direct lattice vectors                 reciprocal lattice vectors
    -3.163332387  5.479052415 -0.000000000    -0.158061164  0.091256656  0.054468141
     3.163332387  5.479052415 -0.000000000     0.158061164  0.091256656 -0.108936282
    -3.163332387 -1.826350805 -6.119785362    -0.000000000 -0.000000000 -0.163404424
  length of vectors
     6.326664774  6.326664774  7.126991085     0.190467549  0.212551694  0.163404424

VASP's OUTCAR for CrBr3, relaxed in r2SCAN+D4
  FREE ENERGIE OF THE ION-ELECTRON SYSTEM (eV)
  ---------------------------------------------------
  free  energy   TOTEN  =      -122.83152368 eV
  energy  without entropy=     -122.83152368  energy(sigma->0) =     -122.83152368
  Edisp (eV):   -0.87505
  in kB      -3.23545    -3.23545    -3.30311    -0.00001     0.00000     0.00000
  external pressure =       -3.26 kB  Pullay stress =        0.00 kB
 VOLUME and BASIS-vectors are now :
 -----------------------------------------------------------------------------
  energy-cutoff  :      600.00
  volume of cell :      215.00
      direct lattice vectors                 reciprocal lattice vectors
    -3.170791213  5.491971482 -0.000000000    -0.157689348  0.091041988  0.053995604
     3.170791213  5.491971482 -0.000000000     0.157689348  0.091041988 -0.107991207
    -3.170791213 -1.830657161 -6.173342103    -0.000000000 -0.000000000 -0.161986811
  length of vectors
     6.341582427  6.341582427  7.177421214     0.189921298  0.211699492  0.161986811

VASP's OUTCAR for CrBr3, relaxed in r2SCAN+rVV10
  FREE ENERGIE OF THE ION-ELECTRON SYSTEM (eV)
  ---------------------------------------------------
  free  energy   TOTEN  =      -120.01574809 eV
  energy  without entropy=     -120.01574809  energy(sigma->0) =     -120.01574809
  in kB      -3.65249    -3.65249    -3.56774    -0.00001     0.00000     0.00000
  external pressure =       -3.62 kB  Pullay stress =        0.00 kB
 VOLUME and BASIS-vectors are now :
 -----------------------------------------------------------------------------
  energy-cutoff  :      600.00
  volume of cell :      212.27
      direct lattice vectors                 reciprocal lattice vectors
    -6.328665226 -0.000000000  0.000000000    -0.158011202 -0.091227810  0.108936635
     3.164332613 -5.480784858  0.000000000     0.000000000 -0.182455620  0.054468317
     3.164332613  1.826928286  6.119765565     0.000000000  0.000000000  0.163404952
  length of vectors
     6.328665226  6.328665226  7.127566094     0.212502338  0.190412318  0.163404952

VASP's OUTCAR for Cu5I6, relaxed in r2SCAN+D3(BJ)
  FREE ENERGIE OF THE ION-ELECTRON SYSTEM (eV)
  ---------------------------------------------------
  free  energy   TOTEN  =      -206.06346494 eV
  energy  without entropy=     -206.03943308  energy(sigma->0) =     -206.05144901
 Edisp (eV)   -1.82899
  in kB      -3.61114    -3.11629    -3.68592    -0.00000    -0.00000    -0.09910
  external pressure =       -3.47 kB  Pullay stress =        0.00 kB
 VOLUME and BASIS-vectors are now :
 -----------------------------------------------------------------------------
  energy-cutoff  :      600.00
  volume of cell :      310.19
      direct lattice vectors                 reciprocal lattice vectors
     0.000000000 -5.894520634 -0.000000000    -0.075481150 -0.169649080 -0.025157295
    -6.624095284  2.947260317 -0.000225429    -0.150962300  0.000000000 -0.050314590
     2.647685105 -0.000000000 -7.944030449     0.000004284  0.000000000 -0.125879258
  length of vectors
     5.894520634  7.250171153  8.373640558     0.187379571  0.159126283  0.125879258

VASP's OUTCAR for Cu5I6, relaxed in r2SCAN+D4
  FREE ENERGIE OF THE ION-ELECTRON SYSTEM (eV)
  ---------------------------------------------------
  free  energy   TOTEN  =      -205.68907065 eV
  energy  without entropy=     -205.66472248  energy(sigma->0) =     -205.67689656
  Edisp (eV):   -1.44565
  in kB      -3.25139    -2.80090    -3.33408    -0.00000    -0.00000    -0.09645
  external pressure =       -3.13 kB  Pullay stress =        0.00 kB
 VOLUME and BASIS-vectors are now :
 -----------------------------------------------------------------------------
  energy-cutoff  :      600.00
  volume of cell :      311.96
      direct lattice vectors                 reciprocal lattice vectors
     0.000000000 -5.906846680 -0.000000000    -0.075348608 -0.169295066 -0.025111023
    -6.635765165  2.953423340 -0.000172402    -0.150697217  0.000000000 -0.050222045
     2.652413701 -0.000000000 -7.958882617     0.000003264  0.000000000 -0.125644690
  length of vectors
     5.906846680  7.263338680  8.389225885     0.186999454  0.158845538  0.125644690

VASP's OUTCAR for Cu5I6, relaxed in r2SCAN+rVV10
  FREE ENERGIE OF THE ION-ELECTRON SYSTEM (eV)
  ---------------------------------------------------
  free  energy   TOTEN  =      -201.12807716 eV
  energy  without entropy=     -201.10401404  energy(sigma->0) =     -201.11604560
  in kB      -4.17429    -3.70816    -4.26985    -0.00000    -0.00000    -0.09883
  external pressure =       -4.05 kB  Pullay stress =        0.00 kB
 VOLUME and BASIS-vectors are now :
 -----------------------------------------------------------------------------
  energy-cutoff  :      600.00
  volume of cell :      311.24
      direct lattice vectors                 reciprocal lattice vectors
     0.000000000 -5.901444167 -0.000000000    -0.075373625 -0.169450048 -0.025228234
    -6.630713587  2.950722083 -0.008683933    -0.150747250  0.000000000 -0.050456468
     2.661017603 -0.000000000 -7.950241085     0.000164659  0.000000000 -0.125727236
  length of vectors
     5.901444167  7.257630392  8.383755005     0.187165611  0.158967256  0.125727344

VASP's OUTCAR for ZnBr2, relaxed in r2SCAN+D3(BJ)
  FREE ENERGIE OF THE ION-ELECTRON SYSTEM (eV)
  ---------------------------------------------------
  free  energy   TOTEN  =       -77.75774949 eV
  energy  without entropy=      -77.75774949  energy(sigma->0) =      -77.75774949
 Edisp (eV)   -0.68749
  in kB      -0.54564    -0.54564    -0.36968     0.00000     0.00000     0.00000
  external pressure =       -0.49 kB  Pullay stress =        0.00 kB
 VOLUME and BASIS-vectors are now :
 -----------------------------------------------------------------------------
  energy-cutoff  :      600.00
  volume of cell :      169.74
      direct lattice vectors                 reciprocal lattice vectors
     3.846170060  0.000000000  0.000000000     0.259998904  0.000000000  0.000000000
     0.000000000  3.846170060  0.000000000     0.000000000  0.259998904  0.000000000
     0.000000000  0.000000000 11.474027607     0.000000000  0.000000000  0.087153355
  length of vectors
     3.846170060  3.846170060 11.474027607     0.259998904  0.259998904  0.087153355

VASP's OUTCAR for ZnBr2, relaxed in r2SCAN+D4
  FREE ENERGIE OF THE ION-ELECTRON SYSTEM (eV)
  ---------------------------------------------------
  free  energy   TOTEN  =       -77.61622655 eV
  energy  without entropy=      -77.61622655  energy(sigma->0) =      -77.61622655
  Edisp (eV):   -0.53849
  in kB      -0.72087    -0.72087    -0.47523     0.00000     0.00000     0.00000
  external pressure =       -0.64 kB  Pullay stress =        0.00 kB
 VOLUME and BASIS-vectors are now :
 -----------------------------------------------------------------------------
  energy-cutoff  :      600.00
  volume of cell :      171.83
      direct lattice vectors                 reciprocal lattice vectors
     3.852863594  0.000000000  0.000000000     0.259547211  0.000000000  0.000000000
     0.000000000  3.852863594  0.000000000     0.000000000  0.259547211  0.000000000
     0.000000000  0.000000000 11.575413601     0.000000000  0.000000000  0.086390002
  length of vectors
     3.852863594  3.852863594 11.575413601     0.259547211  0.259547211  0.086390002

VASP's OUTCAR for ZnBr2, relaxed in r2SCAN+rVV10
  FREE ENERGIE OF THE ION-ELECTRON SYSTEM (eV)
  ---------------------------------------------------
  free  energy   TOTEN  =       -75.33509844 eV
  energy  without entropy=      -75.33509844  energy(sigma->0) =      -75.33509844
  in kB      -0.53145    -0.53145    -0.38721     0.00000     0.00000     0.00000
  external pressure =       -0.48 kB  Pullay stress =        0.00 kB
 VOLUME and BASIS-vectors are now :
 -----------------------------------------------------------------------------
  energy-cutoff  :      600.00
  volume of cell :      168.66
      direct lattice vectors                 reciprocal lattice vectors
     3.841912652  0.000000000  0.000000000     0.260287021  0.000000000  0.000000000
     0.000000000  3.841912652  0.000000000     0.000000000  0.260287021  0.000000000
     0.000000000  0.000000000 11.426842128     0.000000000  0.000000000  0.087513242
  length of vectors
     3.841912652  3.841912652 11.426842128     0.260287021  0.260287021  0.087513242

VASP's OUTCAR for I, relaxed in r2SCAN+D3(BJ)
  FREE ENERGIE OF THE ION-ELECTRON SYSTEM (eV)
  ---------------------------------------------------
  free  energy   TOTEN  =       -98.80497049 eV
  energy  without entropy=      -98.80497049  energy(sigma->0) =      -98.80497049
 Edisp (eV)   -0.59128
  in kB       0.00031    -0.04708    -0.86734     0.00000     0.00000     0.00000
  external pressure =       -0.30 kB  Pullay stress =        0.00 kB
 VOLUME and BASIS-vectors are now :
 -----------------------------------------------------------------------------
  energy-cutoff  :      600.00
  volume of cell :      166.64
      direct lattice vectors                 reciprocal lattice vectors
     3.726692072 -2.275922751  0.000000000     0.134167243 -0.219691112  0.000000000
     3.726692072  2.275922751  0.000000000     0.134167243  0.219691112  0.000000000
     0.000000000  0.000000000  9.823313226     0.000000000  0.000000000  0.101798647
  length of vectors
     4.366698773  4.366698773  9.823313226     0.257419956  0.257419956  0.101798647

VASP's OUTCAR for I, relaxed in r2SCAN+D4
  FREE ENERGIE OF THE ION-ELECTRON SYSTEM (eV)
  ---------------------------------------------------
  free  energy   TOTEN  =       -98.69804864 eV
  energy  without entropy=      -98.69804864  energy(sigma->0) =      -98.69804864
  Edisp (eV):   -0.47809
  in kB       0.06357    -0.05071    -0.73298     0.00000     0.00000     0.00000
  external pressure =       -0.24 kB  Pullay stress =        0.00 kB
 VOLUME and BASIS-vectors are now :
 -----------------------------------------------------------------------------
  energy-cutoff  :      600.00
  volume of cell :      168.64
      direct lattice vectors                 reciprocal lattice vectors
     3.754369453 -2.284418562 -0.000000000     0.133178156 -0.218874075  0.000000000
     3.754369453  2.284418562 -0.000000000     0.133178156  0.218874075 -0.000000000
     0.000000000  0.000000000  9.831360919     0.000000000  0.000000000  0.101715318
  length of vectors
     4.394753480  4.394753480  9.831360919     0.256207498  0.256207498  0.101715318

VASP's OUTCAR for I, relaxed in r2SCAN+rVV10
  FREE ENERGIE OF THE ION-ELECTRON SYSTEM (eV)
  ---------------------------------------------------
  free  energy   TOTEN  =       -97.37520785 eV
  energy  without entropy=      -97.37520785  energy(sigma->0) =      -97.37520785
  in kB      -0.29128    -0.90248    -0.95044     0.00000     0.00000     0.00000
  external pressure =       -0.71 kB  Pullay stress =        0.00 kB
 VOLUME and BASIS-vectors are now :
 -----------------------------------------------------------------------------
  energy-cutoff  :      600.00
  volume of cell :      164.43
      direct lattice vectors                 reciprocal lattice vectors
     3.685451656 -2.285172774  0.000000000     0.135668582 -0.218801837  0.000000000
     3.685451656  2.285172774  0.000000000     0.135668582  0.218801837 -0.000000000
     0.000000000  0.000000000  9.762294607    -0.000000000  0.000000000  0.102434934
  length of vectors
     4.336423470  4.336423470  9.762294607     0.257449428  0.257449428  0.102434934

VASP's OUTCAR for CuI, relaxed in r2SCAN+D3(BJ)
  FREE ENERGIE OF THE ION-ELECTRON SYSTEM (eV)
  ---------------------------------------------------
  free  energy   TOTEN  =      -144.63035111 eV
  energy  without entropy=     -144.63035111  energy(sigma->0) =     -144.63035111
 Edisp (eV)   -1.38459
  in kB      -5.56985    -5.56985    -5.04276     0.00000     0.00000     0.00000
  external pressure =       -5.39 kB  Pullay stress =        0.00 kB
 VOLUME and BASIS-vectors are now :
 -----------------------------------------------------------------------------
  energy-cutoff  :      600.00
  volume of cell :      209.68
      direct lattice vectors                 reciprocal lattice vectors
     4.101771115 -0.000000000  0.000000000     0.243797124  0.140756335 -0.000000000
    -2.050885558  3.552237987  0.000000000     0.000000000  0.281512670 -0.000000000
     0.000000000  0.000000000 14.391054742    -0.000000000 -0.000000000  0.069487610
  length of vectors
     4.101771115  4.101771115 14.391054742     0.281512670  0.281512670  0.069487610

VASP's OUTCAR for CuI, relaxed in r2SCAN+D4
  FREE ENERGIE OF THE ION-ELECTRON SYSTEM (eV)
  ---------------------------------------------------
  free  energy   TOTEN  =      -144.33186219 eV
  energy  without entropy=     -144.33186219  energy(sigma->0) =     -144.33186219
  Edisp (eV):   -1.06997
  in kB      -6.48111    -6.48111    -5.91248    -0.00000     0.00000    -0.00000
  external pressure =       -6.29 kB  Pullay stress =        0.00 kB
 VOLUME and BASIS-vectors are now :
 -----------------------------------------------------------------------------
  energy-cutoff  :      600.00
  volume of cell :      213.00
      direct lattice vectors                 reciprocal lattice vectors
     4.114803814 -0.000000000  0.000000000     0.243024952  0.140310522 -0.000000000
    -2.057401907  3.563524635  0.000000000     0.000000000  0.280621043 -0.000000000
     0.000000000  0.000000000 14.525950366    -0.000000000 -0.000000000  0.068842312
  length of vectors
     4.114803814  4.114803814 14.525950366     0.280621043  0.280621043  0.068842312

VASP's OUTCAR for CuI, relaxed in r2SCAN+rVV10
  FREE ENERGIE OF THE ION-ELECTRON SYSTEM (eV)
  ---------------------------------------------------
  free  energy   TOTEN  =      -140.98531686 eV
  energy  without entropy=     -140.98531686  energy(sigma->0) =     -140.98531686
  in kB      -5.11112    -5.11112    -4.63767     0.00000     0.00000     0.00000
  external pressure =       -4.95 kB  Pullay stress =        0.00 kB
 VOLUME and BASIS-vectors are now :
 -----------------------------------------------------------------------------
  energy-cutoff  :      600.00
  volume of cell :      210.12
      direct lattice vectors                 reciprocal lattice vectors
     4.104128021  0.000000000  0.000000000     0.243657117  0.140675502 -0.000000000
    -2.052064011  3.554279127  0.000000000    -0.000000000  0.281351004  0.000000000
     0.000000000  0.000000000 14.404536607     0.000000000 -0.000000000  0.069422573
  length of vectors
     4.104128021  4.104128021 14.404536607     0.281351004  0.281351004  0.069422573

VASP's OUTCAR for I2 gas, relaxed in r2SCAN+D3(BJ)
  FREE ENERGIE OF THE ION-ELECTRON SYSTEM (eV)
  ---------------------------------------------------
  free  energy   TOTEN  =       -48.65975800 eV
  energy  without entropy=      -48.65975800  energy(sigma->0) =      -48.65975800
 Edisp (eV)   -0.01317
  in kB      -0.01318    -0.01318    -0.01511    -0.00028    -0.00023     0.00013
  external pressure =       -0.01 kB  Pullay stress =        0.00 kB
 VOLUME and BASIS-vectors are now :
 -----------------------------------------------------------------------------
  energy-cutoff  :      600.00
  volume of cell :     2071.44
      direct lattice vectors                 reciprocal lattice vectors
    12.469020000 -0.000000000 -0.000000000     0.080198765 -0.000000000 -0.000000000
     0.000000000 12.661640000 -0.000000000     0.000000000  0.078978710 -0.000000000
     0.000000000  0.000000000 13.120460000     0.000000000  0.000000000  0.076216840
  length of vectors
    12.469020000 12.661640000 13.120460000     0.080198765  0.078978710  0.076216840

VASP's OUTCAR for I2 gas, relaxed in r2SCAN+D4
  FREE ENERGIE OF THE ION-ELECTRON SYSTEM (eV)
  ---------------------------------------------------
  free  energy   TOTEN  =       -48.65735177 eV
  energy  without entropy=      -48.65735177  energy(sigma->0) =      -48.65735177
  Edisp (eV):   -0.01076
  in kB      -0.01288    -0.01289    -0.01488    -0.00033    -0.00036     0.00021
  external pressure =       -0.01 kB  Pullay stress =        0.00 kB
 VOLUME and BASIS-vectors are now :
 -----------------------------------------------------------------------------
  energy-cutoff  :      600.00
  volume of cell :     2071.44
      direct lattice vectors                 reciprocal lattice vectors
    12.469020000  0.000000000  0.000000000     0.080198765 -0.000000000 -0.000000000
     0.000000000 12.661640000 -0.000000000     0.000000000  0.078978710  0.000000000
     0.000000000 -0.000000000 13.120460000     0.000000000  0.000000000  0.076216840
  length of vectors
    12.469020000 12.661640000 13.120460000     0.080198765  0.078978710  0.076216840

VASP's OUTCAR for I2 gas, relaxed in r2SCAN+rVV10
  FREE ENERGIE OF THE ION-ELECTRON SYSTEM (eV)
  ---------------------------------------------------
  free  energy   TOTEN  =       -47.90329390 eV
  energy  without entropy=      -47.90329390  energy(sigma->0) =      -47.90329390
  in kB      -0.01279    -0.01290    -0.01514    -0.00013     0.00012    -0.00009
  external pressure =       -0.01 kB  Pullay stress =        0.00 kB
 VOLUME and BASIS-vectors are now :
 -----------------------------------------------------------------------------
  energy-cutoff  :      600.00
  volume of cell :     2071.44
      direct lattice vectors                 reciprocal lattice vectors
    12.469020000 -0.000000000 -0.000000000     0.080198765 -0.000000000 -0.000000000
     0.000000000 12.661640000 -0.000000000     0.000000000  0.078978710  0.000000000
     0.000000000 -0.000000000 13.120460000     0.000000000  0.000000000  0.076216840
  length of vectors
    12.469020000 12.661640000 13.120460000     0.080198765  0.078978710  0.076216840

VASP's OUTCAR for ZnBr2 gas, relaxed in r2SCAN+D3(BJ)
  FREE ENERGIE OF THE ION-ELECTRON SYSTEM (eV)
  ---------------------------------------------------
  free  energy   TOTEN  =       -37.36568174 eV
  energy  without entropy=      -37.36568174  energy(sigma->0) =      -37.36568174
 Edisp (eV)   -0.02162
  in kB      -0.00797    -0.01534    -0.01302    -0.00017     0.00049     0.00067
  external pressure =       -0.01 kB  Pullay stress =        0.00 kB
 VOLUME and BASIS-vectors are now :
 -----------------------------------------------------------------------------
  energy-cutoff  :      600.00
  volume of cell :     2601.62
      direct lattice vectors                 reciprocal lattice vectors
    13.271510000  0.000000000  0.000000000     0.075349376 -0.000000000 -0.000000000
     0.000000000 13.576970000  0.000000000     0.000000000  0.073654136 -0.000000000
     0.000000000  0.000000000 14.438470000     0.000000000 -0.000000000  0.069259416
  length of vectors
    13.271510000 13.576970000 14.438470000     0.075349376  0.073654136  0.069259416

VASP's OUTCAR for ZnBr2 gas, relaxed in r2SCAN+D4
  FREE ENERGIE OF THE ION-ELECTRON SYSTEM (eV)
  ---------------------------------------------------
  free  energy   TOTEN  =       -37.36087052 eV
  energy  without entropy=      -37.36087052  energy(sigma->0) =      -37.36087052
  Edisp (eV):   -0.01681
  in kB      -0.00782    -0.01523    -0.01297    -0.00015     0.00054     0.00071
  external pressure =       -0.01 kB  Pullay stress =        0.00 kB
 VOLUME and BASIS-vectors are now :
 -----------------------------------------------------------------------------
  energy-cutoff  :      600.00
  volume of cell :     2601.62
      direct lattice vectors                 reciprocal lattice vectors
    13.271510000  0.000000000  0.000000000     0.075349376 -0.000000000 -0.000000000
     0.000000000 13.576970000  0.000000000     0.000000000  0.073654136 -0.000000000
     0.000000000  0.000000000 14.438470000     0.000000000 -0.000000000  0.069259416
  length of vectors
    13.271510000 13.576970000 14.438470000     0.075349376  0.073654136  0.069259416

VASP's OUTCAR for ZnBr2 gas, relaxed in r2SCAN+rVV10
  FREE ENERGIE OF THE ION-ELECTRON SYSTEM (eV)
  ---------------------------------------------------
  free  energy   TOTEN  =       -36.12843977 eV
  energy  without entropy=      -36.12843977  energy(sigma->0) =      -36.12843977
  in kB      -0.00519    -0.01391    -0.01271    -0.00170    -0.00237    -0.00118
  external pressure =       -0.01 kB  Pullay stress =        0.00 kB
 VOLUME and BASIS-vectors are now :
 -----------------------------------------------------------------------------
  energy-cutoff  :      600.00
  volume of cell :     2601.62
      direct lattice vectors                 reciprocal lattice vectors
    13.271510000  0.000000000  0.000000000     0.075349376 -0.000000000 -0.000000000
     0.000000000 13.576970000  0.000000000     0.000000000  0.073654136 -0.000000000
     0.000000000  0.000000000 14.438470000     0.000000000 -0.000000000  0.069259416
  length of vectors
    13.271510000 13.576970000 14.438470000     0.075349376  0.073654136  0.069259416
